# A search under pressure: Ta3Al5Te12N2

DFT here is VASP in r²SCAN+rVV10.

S125 at 2.5 GPa, as DFT relaxed it:
P1; a 6.779, b 7.111, c 24.205, α 81.7, β 86.4, γ 73.8
Ta 0.239 0.916 0.121
Ta 0.437 0.733 0.872
Ta 0.799 0.515 0.149
Ta 0.241 0.417 0.119
Ta 0.434 0.231 0.871
Ta 0.797 0.017 0.148
Al 0.881 0.729 0.611
Al 0.951 0.586 0.375
Al 0.082 0.782 0.473
Al 0.799 0.081 0.515
Al 0.730 0.474 0.724
Al 0.853 0.297 0.607
Al 0.902 0.152 0.380
Al 0.084 0.278 0.469
Al 0.809 0.587 0.508
Al 0.005 0.340 0.857
Te 0.536 0.604 0.627
Te 0.601 0.486 0.371
Te 0.191 0.017 0.935
Te 0.502 0.127 0.063
Te 0.348 0.551 0.785
Te 0.537 0.803 0.207
Te 0.695 0.885 0.926
Te 0.976 0.261 0.064
Te 0.806 0.686 0.799
Te 0.067 0.668 0.204
Te 0.768 0.012 0.667
Te 0.217 0.279 0.343
Te 0.405 0.103 0.530
Te 0.472 0.783 0.455
Te 0.169 0.534 0.928
Te 0.503 0.629 0.063
Te 0.349 0.043 0.786
Te 0.536 0.305 0.205
Te 0.683 0.388 0.930
Te 0.977 0.761 0.064
Te 0.812 0.151 0.801
Te 0.066 0.173 0.204
Te 0.109 0.402 0.665
Te 0.810 0.929 0.320
N 0.977 0.059 0.452
N 0.903 0.790 0.536
N 0.014 0.565 0.450
N 0.873 0.310 0.530
Ta has 7 Te at 2.76–2.96 Å; Al has 4 or 5 Te/N at 1.82–3.12 Å; Te–Te contacts of 3.04–3.05 Å.

VASP's OSZICAR for S125 at 2.5 GPa, and the stress from its OUTCAR, to which the script adds a correction for the finite basis (the Pulay stress):
       N       E                     dE             d eps       ncg     rms          rms(c)
DAV:   1     0.153046319781E+04    0.15305E+04   -0.12809E+05 19992   0.146E+03
DAV:   2    -0.779627978484E+03   -0.23101E+04   -0.22063E+04 27816   0.381E+02
DAV:   3    -0.109097651087E+04   -0.31135E+03   -0.30571E+03 25096   0.164E+02
DAV:   4    -0.110874481091E+04   -0.17768E+02   -0.17614E+02 30016   0.507E+01
DAV:   5    -0.110928642953E+04   -0.54162E+00   -0.53791E+00 28464   0.796E+00
DAV:   6    -0.110931776556E+04   -0.31336E-01   -0.31218E-01 30312   0.210E+00    0.733E+01
DAV:   7    -0.103535575362E+04    0.73962E+02   -0.22124E+01 28568   0.155E+01    0.616E+01
DAV:   8    -0.103328311170E+04    0.20726E+01   -0.49636E+01 29384   0.201E+01    0.370E+01
DAV:   9    -0.103433905159E+04   -0.10559E+01   -0.11632E+01 22838   0.741E+00    0.130E+01
DAV:  10    -0.103403396418E+04    0.30509E+00   -0.26886E+00 28256   0.732E+00    0.745E+00
DAV:  11    -0.103405921755E+04   -0.25253E-01   -0.19618E+00 28583   0.306E+00    0.573E+00
DAV:  12    -0.103405167555E+04    0.75420E-02   -0.14301E-01 28624   0.152E+00    0.325E+00
DAV:  13    -0.103408468435E+04   -0.33009E-01   -0.11174E-01 23959   0.799E-01    0.208E+00
DAV:  14    -0.103408628909E+04   -0.16047E-02   -0.36699E-02 28176   0.102E+00    0.141E+00
DAV:  15    -0.103409892883E+04   -0.12640E-01   -0.59844E-02 26894   0.689E-01    0.682E-01
DAV:  16    -0.103409368254E+04    0.52463E-02   -0.11957E-02 31160   0.435E-01    0.600E-01
DAV:  17    -0.103409356458E+04    0.11795E-03   -0.40954E-03 22024   0.119E-01    0.474E-01
DAV:  18    -0.103409324578E+04    0.31880E-03   -0.12904E-03 32040   0.130E-01    0.358E-01
DAV:  19    -0.103409346021E+04   -0.21443E-03   -0.15202E-03 25464   0.959E-02    0.187E-01
DAV:  20    -0.103409353631E+04   -0.76092E-04   -0.27018E-04 24576   0.387E-02    0.118E-01
DAV:  21    -0.103409355951E+04   -0.23206E-04   -0.58795E-05 21680   0.235E-02    0.674E-02
DAV:  22    -0.103409357075E+04   -0.11239E-04   -0.21190E-05 14144   0.136E-02
   1 F= -.10340936E+04 E0= -.10340661E+04  d E =-.548775E-01  mag=     0.0212
  in kB      25.17573    23.76240    24.93270    -0.49485    -0.33297     0.45339
  external pressure =       24.62 kB  Pullay stress =        0.00 kB

S689 at 2.5 GPa, as DFT relaxed it:
Cm; a 13.231, b 3.514, c 23.480, α 90.0, β 105.6, γ 90.0
Ta 2a 0.813 0.500 0.132
Ta 2a 0.041 0.500 0.161
Ta 2a 0.104 0.500 0.848
Al 2a 0.062 0.000 0.411
Al 2a 0.921 0.000 0.594
Al 2a 0.318 0.500 0.863
Al 2a 0.176 0.500 0.519
Al 2a 0.806 0.500 0.486
Te 2a 0.900 0.500 0.399
Te 2a 0.083 0.500 0.605
Te 2a 0.915 0.000 0.071
Te 2a 0.198 0.000 0.938
Te 2a 0.934 0.000 0.221
Te 2a 0.186 0.000 0.777
Te 2a 0.654 0.000 0.073
Te 2a 0.461 0.000 0.925
Te 2a 0.699 0.500 0.220
Te 2a 0.946 0.000 0.789
Te 2a 0.137 0.500 0.346
Te 2a 0.844 0.500 0.659
N 2a 0.159 0.000 0.484
N 2a 0.823 0.000 0.521
Ta has 7 Te at 2.76–2.95 Å; Al has 4 to 7 Te/N at 1.84–3.20 Å.

VASP's OSZICAR for S689 at 2.5 GPa, and the stress from its OUTCAR, to which the script adds a correction for the finite basis (the Pulay stress):
DAV:  21    -0.518950274351E+03    0.10848E+00   -0.84320E-03 11784   0.280E-01    0.669E+01
DAV:  22    -0.518990529111E+03   -0.40255E-01   -0.71228E-04 12984   0.108E-01    0.675E+01
DAV:  23    -0.518821727362E+03    0.16880E+00   -0.14288E-02 12888   0.385E-01    0.642E+01
DAV:  24    -0.518940849347E+03   -0.11912E+00   -0.33814E-03 12040   0.215E-01    0.656E+01
DAV:  25    -0.518715929904E+03    0.22492E+00   -0.14650E-02 11328   0.415E-01    0.649E+01
DAV:  26    -0.516952414279E+03    0.17635E+01   -0.17939E+00 12064   0.465E+00    0.364E+01
DAV:  27    -0.516938559864E+03    0.13854E-01   -0.74731E-01 13952   0.223E+00    0.306E+01
DAV:  28    -0.516936968884E+03    0.15910E-02   -0.28459E-02 14816   0.644E-01    0.288E+01
DAV:  29    -0.516936478164E+03    0.49072E-03   -0.11041E-03 14232   0.110E-01    0.286E+01
DAV:  30    -0.516966055732E+03   -0.29578E-01   -0.23141E-03 11728   0.178E-01    0.287E+01
DAV:  31    -0.516819713300E+03    0.14634E+00   -0.16878E-01 12336   0.151E+00    0.180E+01
DAV:  32    -0.516835443624E+03   -0.15730E-01   -0.57247E-02 12520   0.609E-01    0.177E+01
DAV:  33    -0.516836617642E+03   -0.11740E-02   -0.20402E-03 15872   0.201E-01    0.177E+01
DAV:  34    -0.516851855994E+03   -0.15238E-01   -0.55615E-03 12928   0.281E-01    0.182E+01
DAV:  35    -0.516874024140E+03   -0.22168E-01   -0.82661E-03 12336   0.303E-01    0.180E+01
DAV:  36    -0.516869590905E+03    0.44332E-02   -0.25970E-03 12696   0.146E-01    0.180E+01
DAV:  37    -0.516869343368E+03    0.24754E-03   -0.10918E-04 13864   0.396E-02    0.180E+01
DAV:  38    -0.516865836334E+03    0.35070E-02   -0.12175E-03 12136   0.123E-01    0.173E+01
DAV:  39    -0.516838305865E+03    0.27530E-01   -0.96235E-03 12368   0.397E-01    0.157E+01
DAV:  40    -0.516824873455E+03    0.13432E-01   -0.56066E-02 12312   0.755E-01    0.127E+01
DAV:  41    -0.516817391777E+03    0.74817E-02   -0.19804E-02 13600   0.573E-01    0.126E+01
DAV:  42    -0.516778366820E+03    0.39025E-01   -0.40652E-02 12216   0.629E-01    0.110E+01
DAV:  43    -0.516771997383E+03    0.63694E-02   -0.16681E-02 14088   0.388E-01    0.108E+01
DAV:  44    -0.516770333826E+03    0.16636E-02   -0.12782E-03 13424   0.127E-01    0.107E+01
DAV:  45    -0.516758331959E+03    0.12002E-01   -0.51714E-03 13672   0.277E-01    0.104E+01
DAV:  46    -0.516726381057E+03    0.31951E-01   -0.40126E-02 12792   0.600E-01    0.976E+00
DAV:  47    -0.516972308916E+03   -0.24593E+00   -0.51522E-01 11232   0.226E+00    0.163E+01
DAV:  48    -0.516939937704E+03    0.32371E-01   -0.91062E-02 13952   0.886E-01    0.164E+01
DAV:  49    -0.516916360921E+03    0.23577E-01   -0.60375E-03 14480   0.362E-01    0.166E+01
DAV:  50    -0.516890638864E+03    0.25722E-01   -0.22524E-02 16504   0.642E-01    0.161E+01
DAV:  51    -0.516860807125E+03    0.29832E-01   -0.32298E-02 15088   0.655E-01    0.150E+01
DAV:  52    -0.516774715002E+03    0.86092E-01   -0.44718E-01 11776   0.250E+00    0.308E+01
DAV:  53    -0.516839424057E+03   -0.64709E-01   -0.19509E-01 15472   0.158E+00    0.259E+01
DAV:  54    -0.516883689371E+03   -0.44265E-01   -0.15036E-01 14912   0.144E+00    0.183E+01
DAV:  55    -0.516920259036E+03   -0.36570E-01   -0.11109E-01 14808   0.113E+00    0.157E+01
DAV:  56    -0.516857257025E+03    0.63002E-01   -0.36086E-02 14752   0.905E-01    0.151E+01
DAV:  57    -0.516829377032E+03    0.27880E-01   -0.77692E-02 11816   0.892E-01    0.150E+01
DAV:  58    -0.516847447454E+03   -0.18070E-01   -0.37704E-02 15584   0.784E-01    0.172E+01
DAV:  59    -0.516846883928E+03    0.56353E-03   -0.31651E-02 14128   0.540E-01    0.182E+01
DAV:  60    -0.516850716961E+03   -0.38330E-02   -0.13084E-02 14128   0.372E-01    0.201E+01
DAV:  61    -0.516840205513E+03    0.10511E-01   -0.82288E-03 12096   0.291E-01    0.193E+01
DAV:  62    -0.516844010988E+03   -0.38055E-02   -0.41340E-03 12032   0.209E-01    0.181E+01
DAV:  63    -0.516772980776E+03    0.71030E-01   -0.38918E-02 16376   0.971E-01    0.157E+01
DAV:  64    -0.516717087059E+03    0.55894E-01   -0.77247E-02 16488   0.110E+00    0.118E+01
DAV:  65    -0.516702890054E+03    0.14197E-01   -0.18190E-02 16320   0.505E-01    0.977E+00
DAV:  66    -0.516695469088E+03    0.74210E-02   -0.49655E-03 15688   0.279E-01    0.911E+00
DAV:  67    -0.516688100423E+03    0.73687E-02   -0.68306E-03 15384   0.349E-01    0.768E+00
DAV:  68    -0.516684396675E+03    0.37037E-02   -0.74475E-03 15816   0.339E-01    0.576E+00
DAV:  69    -0.516682927373E+03    0.14693E-02   -0.29473E-03 15000   0.204E-01    0.433E+00
DAV:  70    -0.516681925827E+03    0.10015E-02   -0.15541E-03 14880   0.155E-01    0.306E+00
DAV:  71    -0.516680706046E+03    0.12198E-02   -0.39859E-03 16736   0.291E-01    0.144E+00
DAV:  72    -0.516680626901E+03    0.79145E-04   -0.37721E-03 12208   0.213E-01    0.755E-01
DAV:  73    -0.516680959322E+03   -0.33242E-03   -0.32114E-03 16016   0.241E-01    0.135E+00
DAV:  74    -0.516680843530E+03    0.11579E-03   -0.53162E-04 11432   0.919E-02    0.106E+00
DAV:  75    -0.516680696628E+03    0.14690E-03   -0.34852E-04 15832   0.830E-02    0.713E-01
DAV:  76    -0.516680670851E+03    0.25777E-04   -0.15614E-04 13304   0.373E-02    0.526E-01
DAV:  77    -0.516680606352E+03    0.64500E-04   -0.41274E-04 16656   0.103E-01    0.980E-02
DAV:  78    -0.516680618918E+03   -0.12566E-04   -0.12448E-04 10880   0.335E-02    0.884E-02
DAV:  79    -0.516680616913E+03    0.20052E-05   -0.11211E-05  8512   0.248E-02
   1 F= -.51668062E+03 E0= -.51666062E+03  d E =-.399918E-01
  in kB      24.42447    24.53823    24.48571     0.00000    -0.00000     0.04226
  external pressure =       24.48 kB  Pullay stress =        0.00 kB

S127 at 2.5 GPa, as DFT relaxed it:
P1; a 6.779, b 7.105, c 24.129, α 85.7, β 86.5, γ 73.7
Ta 0.676 0.109 0.124
Ta 0.499 0.479 0.874
Ta 0.233 0.216 0.153
Ta 0.675 0.608 0.125
Ta 0.506 0.981 0.870
Ta 0.234 0.715 0.152
Al 0.115 0.665 0.615
Al 0.098 0.969 0.380
Al 0.946 0.707 0.477
Al 0.220 0.380 0.519
Al 0.239 0.847 0.728
Al 0.142 0.101 0.610
Al 0.147 0.400 0.385
Al 0.945 0.214 0.473
Al 0.211 0.878 0.512
Al 0.935 0.879 0.861
Te 0.455 0.780 0.631
Te 0.450 0.071 0.375
Te 0.706 0.144 0.941
Te 0.417 0.938 0.068
Te 0.614 0.721 0.786
Te 0.497 0.887 0.208
Te 0.232 0.293 0.929
Te 0.943 0.804 0.068
Te 0.150 0.580 0.801
Te 0.967 0.018 0.209
Te 0.213 0.344 0.671
Te 0.838 0.299 0.349
Te 0.609 0.348 0.534
Te 0.560 0.719 0.459
Te 0.767 0.620 0.929
Te 0.417 0.439 0.068
Te 0.609 0.231 0.787
Te 0.497 0.381 0.208
Te 0.247 0.788 0.933
Te 0.943 0.306 0.067
Te 0.136 0.113 0.805
Te 0.969 0.518 0.209
Te 0.874 0.955 0.669
Te 0.250 0.665 0.325
N 0.056 0.444 0.457
N 0.110 0.656 0.540
N 0.020 0.939 0.454
N 0.141 0.140 0.534
Ta has 7 Te at 2.75–2.99 Å; Al has 4 or 5 Te/N at 1.82–3.10 Å; Te–Te contacts of 3.04–3.11 Å.

VASP's OSZICAR for S127 at 2.5 GPa, and the stress from its OUTCAR, to which the script adds a correction for the finite basis (the Pulay stress):
       N       E                     dE             d eps       ncg     rms          rms(c)
DAV:   1     0.152383257893E+04    0.15238E+04   -0.12808E+05 20040   0.146E+03
DAV:   2    -0.777785974751E+03   -0.23016E+04   -0.21982E+04 27728   0.381E+02
DAV:   3    -0.109144264248E+04   -0.31366E+03   -0.30786E+03 25360   0.164E+02
DAV:   4    -0.110862918791E+04   -0.17187E+02   -0.17033E+02 29784   0.500E+01
DAV:   5    -0.110918511769E+04   -0.55593E+00   -0.55230E+00 28840   0.806E+00
DAV:   6    -0.110921508568E+04   -0.29968E-01   -0.29861E-01 30008   0.202E+00    0.735E+01
DAV:   7    -0.103538484913E+04    0.73830E+02   -0.21919E+01 28656   0.154E+01    0.617E+01
DAV:   8    -0.103327468041E+04    0.21102E+01   -0.50076E+01 29368   0.203E+01    0.369E+01
DAV:   9    -0.103436633266E+04   -0.10917E+01   -0.12316E+01 22686   0.759E+00    0.131E+01
DAV:  10    -0.103404341460E+04    0.32292E+00   -0.28666E+00 28608   0.749E+00    0.741E+00
DAV:  11    -0.103404504344E+04   -0.16288E-02   -0.18494E+00 28048   0.295E+00    0.592E+00
DAV:  12    -0.103405345580E+04   -0.84124E-02   -0.12872E-01 24656   0.120E+00    0.344E+00
DAV:  13    -0.103408226226E+04   -0.28806E-01   -0.12612E-01 24063   0.844E-01    0.206E+00
DAV:  14    -0.103408461228E+04   -0.23500E-02   -0.32318E-02 25384   0.806E-01    0.150E+00
DAV:  15    -0.103409499828E+04   -0.10386E-01   -0.73438E-02 28719   0.862E-01    0.781E-01
DAV:  16    -0.103409099757E+04    0.40007E-02   -0.11873E-02 29424   0.405E-01    0.634E-01
DAV:  17    -0.103408997843E+04    0.10191E-02   -0.75946E-03 28334   0.202E-01    0.451E-01
DAV:  18    -0.103408973320E+04    0.24523E-03   -0.13932E-03 28344   0.101E-01    0.335E-01
DAV:  19    -0.103408981685E+04   -0.83650E-04   -0.95879E-04 28152   0.839E-02    0.153E-01
DAV:  20    -0.103408983066E+04   -0.13802E-04   -0.13027E-04 21992   0.361E-02    0.809E-02
DAV:  21    -0.103408982021E+04    0.10446E-04   -0.63983E-05 21056   0.331E-02
   1 F= -.10340898E+04 E0= -.10340685E+04  d E =-.426143E-01  mag=     0.0041
  in kB      25.11602    23.82634    25.22578    -0.54003     0.16544    -0.25996
  external pressure =       24.72 kB  Pullay stress =        0.00 kB

S1 at 2.5 GPa, as DFT relaxed it:
P1; a 7.737, b 10.305, c 15.051, α 94.4, β 95.1, γ 92.6
Ta 0.772 0.444 0.780
Ta 0.096 0.532 0.902
Ta 0.051 0.416 0.645
Ta 0.289 0.347 0.794
Ta 0.501 0.539 0.902
Ta 0.467 0.426 0.642
Al 0.769 0.799 0.722
Al 0.708 0.245 0.383
Al 0.371 0.778 0.171
Al 0.901 0.091 0.180
Al 0.416 0.922 0.337
Al 0.273 0.799 0.716
Al 0.198 0.220 0.376
Al 0.854 0.819 0.123
Al 0.427 0.088 0.165
Al 0.879 0.888 0.332
Te 0.089 0.650 0.099
Te 0.987 0.382 0.439
Te 0.139 0.116 0.843
Te 0.020 0.951 0.682
Te 0.806 0.700 0.875
Te 0.752 0.256 0.631
Te 0.685 0.014 0.443
Te 0.843 0.010 0.008
Te 0.767 0.588 0.614
Te 0.302 0.362 0.983
Te 0.415 0.669 0.333
Te 0.680 0.270 0.211
Te 0.593 0.649 0.090
Te 0.461 0.373 0.441
Te 0.648 0.206 0.830
Te 0.526 0.948 0.683
Te 0.298 0.750 0.882
Te 0.256 0.211 0.625
Te 0.166 0.982 0.434
Te 0.485 0.034 0.998
Te 0.253 0.620 0.585
Te 0.795 0.395 0.968
Te 0.775 0.647 0.350
Te 0.179 0.249 0.202
N 0.059 0.458 0.777
N 0.398 0.943 0.220
N 0.493 0.486 0.771
N 0.883 0.933 0.221
Ta has 5 to 7 Te/N at 1.98–3.22 Å; Al has 4 Te/N at 1.77–2.77 Å; Te–Te contacts of 2.78–2.91 Å.

VASP's OSZICAR for S1 at 2.5 GPa, and the stress from its OUTCAR, to which the script adds a correction for the finite basis (the Pulay stress):
       N       E                     dE             d eps       ncg     rms          rms(c)
DAV:   1    -0.103545116422E+04   -0.10355E+04   -0.11296E+01  4230   0.999E+00    0.829E+01
DAV:   2    -0.103540743130E+04    0.43733E-01   -0.64410E-01  6210   0.317E+00    0.531E+01
DAV:   3    -0.103545055644E+04   -0.43125E-01   -0.46965E-01  5685   0.185E+00    0.203E+00
DAV:   4    -0.103541614554E+04    0.34411E-01   -0.10634E-01  6210   0.129E+00    0.101E+00
DAV:   5    -0.103541611547E+04    0.30067E-04   -0.49541E-02  5145   0.557E-01    0.752E-01
DAV:   6    -0.103541563228E+04    0.48320E-03   -0.56843E-03  5025   0.271E-01    0.414E-01
DAV:   7    -0.103541615780E+04   -0.52552E-03   -0.52981E-03  6120   0.217E-01    0.203E-01
DAV:   8    -0.103541582548E+04    0.33231E-03   -0.88916E-04  5745   0.139E-01    0.929E-02
DAV:   9    -0.103541582621E+04   -0.72574E-06   -0.11807E-03  6030   0.816E-02    0.613E-02
DAV:  10    -0.103541582542E+04    0.79225E-06   -0.10143E-04  5190   0.436E-02
   1 F= -.10354158E+04 E0= -.10354158E+04  d E =-.282770E-08
  in kB      24.80027    24.74071    24.64645    -0.00584     0.05071    -0.04572
  external pressure =       24.73 kB  Pullay stress =        0.00 kB

TaTe3 at 2.5 GPa, as DFT relaxed it:
P21/m; a 10.514, b 3.662, c 11.300, α 90.0, β 105.1, γ 90.0
Ta 2e 0.951 0.750 0.173
Ta 2e 0.621 0.750 0.694
Te 2e 0.878 0.750 0.902
Te 2e 0.263 0.750 0.877
Te 2e 0.416 0.250 0.581
Te 2e 0.802 0.250 0.636
Te 2e 0.922 0.250 0.357
Te 2e 0.566 0.250 0.863
Ta has 8 Te at 2.82–3.08 Å; Te–Te contacts of 2.85–3.16 Å.

VASP's OSZICAR for TaTe3 at 2.5 GPa, and the stress from its OUTCAR, to which the script adds a correction for the finite basis (the Pulay stress):
       N       E                     dE             d eps       ncg     rms          rms(c)
DAV:   1    -0.511115940122E+03   -0.51112E+03   -0.55686E+00  6649   0.113E+01    0.671E+01
DAV:   2    -0.511061656263E+03    0.54284E-01   -0.55946E-01  7281   0.264E+00    0.431E+01
DAV:   3    -0.511242325801E+03   -0.18067E+00   -0.67149E-01  7278   0.263E+00    0.306E+00
DAV:   4    -0.511029738067E+03    0.21259E+00   -0.36949E-01  7379   0.200E+00    0.108E+00
DAV:   5    -0.511047096269E+03   -0.17358E-01   -0.52329E-02  6596   0.610E-01    0.766E-01
DAV:   6    -0.511047146295E+03   -0.50027E-04   -0.45909E-03  7435   0.193E-01    0.512E-01
DAV:   7    -0.511047025851E+03    0.12044E-03   -0.11977E-03  6692   0.121E-01    0.178E-01
DAV:   8    -0.511046970904E+03    0.54947E-04   -0.14851E-04  7854   0.397E-02    0.493E-02
DAV:   9    -0.511046978073E+03   -0.71683E-05   -0.50362E-05  6700   0.210E-02    0.395E-02
DAV:  10    -0.511046981048E+03   -0.29751E-05   -0.29884E-06  4052   0.593E-03
   1 F= -.51104698E+03 E0= -.51103789E+03  d E =-.181810E-01
  in kB      23.70649    24.75551    23.84828     0.00000     0.00000     0.13608
  external pressure =       24.10 kB  Pullay stress =        0.00 kB

TaTe2 at 2.5 GPa, as DFT relaxed it:
C2/m; a 14.627, b 10.840, c 9.208, α 90.0, β 109.8, γ 90.0
Ta 8j 0.359 0.662 0.211
Ta 4i 0.637 0.000 0.791
Ta 4h 0.500 0.195 0.500
Ta 2c 0.000 0.000 0.500
Te 8j 0.796 0.166 0.876
Te 4i 0.700 0.000 0.125
Te 8j 0.345 0.662 0.493
Te 4i 0.004 0.000 0.813
Te 8j 0.505 0.829 0.811
Te 4i 0.363 0.000 0.494
Ta has 6 Te at 2.62–2.90 Å.

VASP's OSZICAR for TaTe2 at 2.5 GPa, and the stress from its OUTCAR, to which the script adds a correction for the finite basis (the Pulay stress):
       N       E                     dE             d eps       ncg     rms          rms(c)
DAV:   1    -0.921932509607E+03   -0.92193E+03   -0.94905E+00  7240   0.120E+01    0.103E+02
DAV:   2    -0.921908131093E+03    0.24379E-01   -0.29623E-01  8640   0.144E+00    0.626E+01
DAV:   3    -0.921929781273E+03   -0.21650E-01   -0.11324E-01  8696   0.114E+00    0.581E+00
DAV:   4    -0.921919172828E+03    0.10608E-01   -0.27083E-02  9000   0.469E-01    0.157E+00
DAV:   5    -0.921920309137E+03   -0.11363E-02   -0.67041E-03  9232   0.260E-01    0.552E-01
DAV:   6    -0.921919586456E+03    0.72268E-03   -0.21139E-03  9296   0.165E-01    0.260E-01
DAV:   7    -0.921919609184E+03   -0.22728E-04   -0.39293E-04  8680   0.579E-02    0.180E-01
DAV:   8    -0.921919610526E+03   -0.13423E-05   -0.10518E-04  7824   0.221E-02    0.436E-02
DAV:   9    -0.921919614214E+03   -0.36881E-05   -0.16940E-05  5704   0.998E-03
   1 F= -.92191961E+03 E0= -.92189970E+03  d E =-.398274E-01
  in kB      24.09780    24.72705    23.37955     0.00000    -0.00000     0.09153
  external pressure =       24.07 kB  Pullay stress =        0.00 kB

Al2Te3 at 2.5 GPa, as DFT relaxed it:
Cmc21; a 4.091, b 20.415, c 6.640, α 90.0, β 90.0, γ 90.0
Al 4a 0.000 0.834 0.988
Al 4a 0.500 0.880 0.559
Te 4a 0.500 0.897 0.177
Te 4a 0.500 0.560 0.218
Te 4a 0.500 0.770 0.763
Al has 4 or 6 Te at 2.56–2.85 Å.

VASP's OSZICAR for Al2Te3 at 2.5 GPa, and the stress from its OUTCAR, to which the script adds a correction for the finite basis (the Pulay stress):
       N       E                     dE             d eps       ncg     rms          rms(c)
DAV:   1    -0.182886528066E+03   -0.18289E+03   -0.20451E+00  2200   0.644E+00    0.444E+00
DAV:   2    -0.182855550048E+03    0.30978E-01   -0.15057E-01  2456   0.185E+00    0.266E+00
DAV:   3    -0.182853712816E+03    0.18372E-02   -0.56942E-02  2680   0.104E+00    0.138E+00
DAV:   4    -0.182856094051E+03   -0.23812E-02   -0.16848E-02  2616   0.449E-01    0.466E-01
DAV:   5    -0.182855313164E+03    0.78089E-03   -0.93266E-04  2528   0.165E-01    0.419E-01
DAV:   6    -0.182855368989E+03   -0.55826E-04   -0.12173E-03  2568   0.109E-01    0.142E-01
DAV:   7    -0.182855333285E+03    0.35704E-04   -0.11331E-04  2448   0.454E-02    0.837E-02
DAV:   8    -0.182855350278E+03   -0.16992E-04   -0.12843E-05  2528   0.129E-02    0.615E-02
DAV:   9    -0.182855338282E+03    0.11996E-04   -0.95031E-06  2256   0.142E-02    0.447E-02
DAV:  10    -0.182855346033E+03   -0.77510E-05   -0.48177E-06  1352   0.734E-03    0.235E-02
DAV:  11    -0.182855346325E+03   -0.29149E-06   -0.10480E-06  1288   0.472E-03
   1 F= -.18285535E+03 E0= -.18285535E+03  d E =-.130853E-13
  in kB      19.94177    26.85335    25.73879     0.00000     0.00000     0.00000
  external pressure =       24.18 kB  Pullay stress =        0.00 kB

AlN at 2.5 GPa, as DFT relaxed it:
P63mc; a 3.091, b 3.091, c 4.947, α 90.0, β 90.0, γ 120.0
Al 2b 0.667 0.333 0.501
N 2b 0.667 0.333 0.119
Al has 4 N at 1.88–1.89 Å.

VASP's OSZICAR for AlN at 2.5 GPa, and the stress from its OUTCAR, to which the script adds a correction for the finite basis (the Pulay stress):
       N       E                     dE             d eps       ncg     rms          rms(c)
DAV:   1    -0.380559352069E+02   -0.38056E+02   -0.10232E+00  2944   0.372E+00    0.222E+00
DAV:   2    -0.380508517320E+02    0.50835E-02   -0.51393E-02  3904   0.116E+00    0.207E+00
DAV:   3    -0.380511165634E+02   -0.26483E-03   -0.25855E-03  3264   0.193E-01    0.973E-01
DAV:   4    -0.380509945448E+02    0.12202E-03   -0.37453E-04  3344   0.145E-01    0.184E-01
DAV:   5    -0.380509212718E+02    0.73273E-04   -0.24360E-05  3920   0.258E-02    0.466E-02
DAV:   6    -0.380509013763E+02    0.19896E-04   -0.74288E-07  2784   0.411E-03    0.545E-03
DAV:   7    -0.380508969007E+02    0.44757E-05   -0.12878E-07  2592   0.352E-03    0.288E-03
DAV:   8    -0.380508981866E+02   -0.12860E-05   -0.25161E-08  2416   0.888E-04    0.105E-03
DAV:   9    -0.380508988962E+02   -0.70960E-06   -0.89136E-09  2304   0.108E-03
   1 F= -.38050899E+02 E0= -.38050899E+02  d E =-.831780E-17
  in kB      23.72265    23.72265    24.19158     0.00000     0.00000     0.00000
  external pressure =       23.88 kB  Pullay stress =        0.00 kB
